# Optical properties: Ta5Sb4As5Se8N18, polymorph S8

The nominal charges in Ta5Sb4As5Se8N18 are Ta +5, Sb +5, As +5, Se -2 and N -3.

Optical properties of Ta5Sb4As5Se8N18 in polymorph S8
Structure: S8 (P1), 40 atoms
Method: independent electrons in r²SCAN+rVV10, with an assumed damping of 0.1 eV
Left out: excitons, local fields (not in the ±; a field response has them), transitions that need a phonon, spin–orbit coupling in the spectrum, bands over 23 eV up, off-diagonal parts between bands
Not reliable: VASP's plasma energy along an axis with only two k-points, where symmetry can cancel the velocity, and so the anisotropy and the infrared along it
Not in the ±: the smearing and the few k-points, which can lower or raise VASP's plasma energy, in other structures often by over 10%
Not converged with the k-mesh: the plasma energy, and so the infrared


VASP, squared plasma energy along x, y, z (eV²; no gap; filling smeared by 0.2 eV; no spin)
5×2×2: 3.305, 0.061, 0.000
6×2×2: 7.628, 0.044, 0.000
7×2×2: 3.183, 0.020, 0.000
mean: 4.705, 0.042, 0.000
no free electrons' plasma edge (ε₁ is already positive at 0.1 eV) along: y, z

First and highest prominent peaks of the mean ε₂ between bands from 0.3 to 10 eV
3.78 eV: 9.59

Colour of reflected daylight (CIELAB)
L* 62, a* -2, b* -2

Values (of the mean spectrum of three close k-meshes; ± is their scatter, and at least the last digit; the count along a₂ and a₃ wasn't varied)
Plasma energy of the free electrons, as a root mean square (eV): 1.26 ± 0.32
Greatest principal plasma energy (eV): 2.17 ± 0.55
Plasma edge along x, where ε₁ first rises through zero (eV): 0.79 ± 0.27
Reflectance at 193 nm (%): 33.6 ± 0.3
Reflectance at 450 nm (%): 32.2 ± 0.3
Reflectance at 589 nm (%): 30.0 ± 0.8
Reflectance at 1550 nm (%): 29.9 ± 5.7



Wall time and hardware
Rough PBE steps, only to start the orbitals (for the spectrum), in VASP at 600 eV, 40 atoms of S8 (P1), 32 k-points, 208 bands: 1190 s on 16 CPU cores (AMD EPYC)
r²SCAN+rVV10, self-consistent (for the spectrum), in VASP at 600 eV, 40 atoms of S8 (P1), 32 k-points, 208 bands: 5571 s on 16 CPU cores (AMD EPYC)
r²SCAN+rVV10, dielectric function at the held density (for the spectrum), in VASP at 600 eV, 40 atoms of S8 (P1), 12 k-points, 432 bands: 727 s on 16 CPU cores (AMD EPYC)
r²SCAN+rVV10, dielectric function at the held density (for the spectrum; 2 runs of its k-mesh series together), in VASP at 600 eV, 40 atoms of S8 (P1), 16 k-points, 432 bands: 2163 s on 16 CPU cores (AMD EPYC)

Further known sources of error: the limited number of empty bands.
